# Local structure and the atoms' vibrations: Na2Li2TiSiF12, polymorph F2

The nominal charges in Na2Li2TiSiF12 are Na +1, Li +1, Ti +4, Si +4 and F -1.

Local structure and the atoms' vibrations of polymorph F2: near contacts, from the learned potential's harmonic phonons
Polymorph F2's values are those of ordering S19 (C2, 54 atoms) alone. It stands for 98% of the weight at 300 K, which is its own and that of any other orderings that weren't calculated and are assigned to it. It is periodic, so disorder among the sites isn't included.
| Pair | Contacts in the primitive cell | Mean length (Å) | Static variance (Å²) | Thermal σ² at 20 K (Å²) | At 300 K | Range of lengths (Å) | Range of σ² at 300 K |
| --- | --- | --- | --- | --- | --- | --- | --- |
| Li–F | 36 | 1.996 | 0.0002 | 0.0101 | 0.0179 | 1.973 to 2.014 | 0.0155 to 0.0201 |
| Na–F | 36 | 2.307 | 0.0007 | 0.0065 | 0.0148 | 2.258 to 2.362 | 0.0118 to 0.0189 |
| Si–F | 18 | 1.686 | 0.0000 | 0.0022 | 0.0025 | 1.685 to 1.688 | 0.0025 to 0.0025 |
| Ti–F | 18 | 1.859 | 0.0000 | 0.0022 | 0.0026 | 1.854 to 1.862 | 0.0026 to 0.0027 |

The atoms' vibrations in F2, where β is the reduced partition function ratio for a nominal isotope one unit heavier than the element's mean mass
| Element | Kinetic energy at 300 K (meV) | Mean force constant (N/m) | 1000 ln β per mass unit at 300 K | At 600 K |
| --- | --- | --- | --- | --- |
| Li | 48.65 | 58 | 48.09 | 12.66 |
| F | 48.83 | 167 | 19.44 | 5.23 |
| Na | 41.51 | 51 | 4.40 | 1.12 |
| Si | 64.31 | 681 | 33.96 | 9.65 |
| Ti | 51.76 | 558 | 10.28 | 2.81 |

Limits and warnings
The motion is harmonic, so the peaks are symmetric. These values have no error bar of their own. In a shaken cell the potential's harmonic forces are 1.00 times r²SCAN+rVV10's, and σ² goes as the inverse square root of that ratio when cold and as its inverse when hot.
For Li in F2 48% of the rms force isn't harmonic at 300 K, so that element's motion is rough from there.
No separate long-range electric term is added to the phonons, so the splitting of longitudinal from transverse optical modes is missing at Γ and rough near it.

Wall time and hardware
The phonons, the pair distributions and the neutron spectra together, in the learned potential, for F2 (54 atoms in the cell): 37 s on one H100 and 20 CPU cores, both shared with up to five other calculations.
